# The study of a defect in HSE06 for S18: KRbNb3TlO9

Its self-consistent runs, the preliminary ones and those for corrections included. Energies and band edges depend on the cutoff and k-points, and different programs and functionals share no zero. A gap that is reported also takes in k-points off these meshes
| Program | Functional | Cutoff (eV) | Cell | Å³/atom | k-points | Energy (eV) | Band edges on its mesh (eV) | Pressure (GPa) | Largest force (eV/Å) |
| --- | --- | --- | --- | --- | --- | --- | --- | --- | --- |
| Our DFT code | r2scan+rvv10 | 500 | Rb2K2Tl2Nb6O18 | 13.345 | 9 | −70180.74567 | 9.4161 11.1959 | −0.204 | 0.0811 |
| Our DFT code | r2scan+rvv10 | 500 | Rb2K2Tl2Nb6O18 | 13.323 | 9 | −70180.74677 | 9.4470 11.2020 | −0.000 | 0.0009 |
| Our DFT code | r2scan+rvv10 | 500 | Rb2K2Tl2Nb6O18 | 13.323 | 33 | −70180.74612 | 9.5667 11.2019 | 0.001 | 0.0020 |
| Our DFT code | r2scan (the frozen core as stored) | 500 | Rb2K2Tl2Nb6O18 | 13.323 | 9 | −70204.93573 | 9.4583 11.2235 | 1.398 | 0.0478 |
| Our DFT code | r2scan (the frozen core as stored) | 500 | Rb2K2Tl2Nb6O18 | 13.323 | 33 | −70204.93510 | 9.5774 11.2235 | 1.399 | 0.0490 |
| Our DFT code | r2scan (the frozen core as stored) | 500 | Rb2K2Tl2Nb6O18 | 13.323 | 33 | −70204.93510 | 9.5774 11.2235 |  |  |
| Our DFT code | hse06 (the frozen core as stored) | 500 | Rb2K2Tl2Nb6O18 | 13.323 | 9 | −70073.53483 | 9.1504 11.4589 |  |  |
| Our DFT code | r2scan (the frozen core as stored) | 500 | Rb2K2Tl2Nb6O18 | 13.323 | 20 | −70204.93510 | 9.5090 11.2235 | 1.399 | 0.0490 |
| VASP | r2scan | 420 | Rb2K2Tl2Nb6O18 | 13.323 | 20 | −476.01652 |  | 4.686 | 0.5649 |
| VASP | r2scan+rvv10 | 420 | Rb2K2Tl2Nb6O18 | 13.323 | 20 | −470.23050 |  | 3.399 | 0.6122 |
| Our DFT code | r2scan | 500 | Rb2K2Tl2Nb6O18 | 13.323 | 9 | −70204.92999 | 9.4610 11.2250 | 1.437 | 0.0449 |
| Our DFT code | r2scan | 500 | Rb2K2Tl2Nb6O18 | 13.323 | 33 | −70204.92936 | 9.5801 11.2249 | 1.438 | 0.0461 |
| Our DFT code | r2scan | 500 | Rb2K2Tl2Nb6O18 | 13.323 | 9 | −70204.92999 | 9.4610 11.2250 |  |  |
| Our DFT code | r2scan | 500 | Rb2K2Tl2Nb6O18 | 13.323 | 16 | −70204.92947 | 9.4758 11.2249 |  |  |

Its other runs
| Program | Run | Functional | Cutoff or basis | Atoms | k-mesh | Charge | Energy (eV) | Levels round the gap (eV) |
| --- | --- | --- | --- | --- | --- | --- | --- | --- |
| VASP | supercell | pbesol | 420 eV | 120 | one point |  | −949.82818 | 1.595 1.770 2.984 3.187 |
| VASP | supercell | pbesol | 420 eV | 121 | one point | +1 | −955.82367 | 1.590 1.773 2.945 3.131 |
| VASP | supercell | pbesol | 420 eV | 121 | one point | +1 | −955.64637 | 1.602 1.797 3.008 3.095 |
| VASP | supercell | pbesol | 420 eV | 121 | one point | +1 | −955.76794 | 1.609 1.787 2.954 3.157 |
| VASP | supercell | pbesol | 420 eV | 121 | one point | +1 | −955.82454 | 1.589 1.771 2.927 3.116 |
| VASP | supercell | pbesol | 420 eV | 121 | one point | -1 | −950.34182 | 1.778 2.600 3.032 3.126 |
| VASP | supercell | pbesol | 420 eV | 121 | one point | -1 | −950.36516 | 1.782 2.597 3.045 3.126 |
| VASP | supercell | pbesol | 420 eV | 121 | one point | -1 | −950.31949 | 1.779 2.596 3.026 3.125 |
| VASP | supercell | pbesol | 420 eV | 121 | one point | -1 | −950.31438 | 1.777 2.594 3.025 3.128 |
| VASP | supercell | pbesol | 420 eV | 121 | one point |  | −953.01589 | 1.778 2.681 3.055 3.153; 1.590 1.780 2.757 3.077 |
| VASP | supercell | pbesol | 420 eV | 121 | one point |  | −952.97979 | 1.789 2.535 3.045 3.067; 1.588 1.791 2.616 3.067 |
| VASP | supercell | r2scan+rvv10 | 420 eV | 120 | one point |  | −1881.34113 | 1.799 1.969 3.465 3.656 |
| VASP | supercell | r2scan+rvv10 | 420 eV | 121 | one point | +1 | −1887.67903 | 1.788 1.968 3.413 3.589 |
| VASP | supercell | r2scan+rvv10 | 420 eV | 121 | one point | -1 | −1881.27114 | 1.974 3.071 3.528 3.579 |
| VASP | supercell | r2scan+rvv10 | 420 eV | 121 | one point |  | −1884.37947 | 1.977 2.986 3.501 3.515; 1.786 1.979 3.134 3.545 |
| VASP | supercell distorted for a carrier | pbesol | 420 eV | 121 | one point | +1 | −955.70784 | 1.595 1.778 2.721 3.046 |
| VASP | supercell distorted for a carrier | pbesol | 420 eV | 121 | one point | +1 | −953.61270 | 1.619 1.781 2.565 2.597 |
| VASP | supercell distorted for a carrier | pbesol | 420 eV | 121 | one point | +1 | −954.85656 | 1.626 1.848 2.715 2.839 |
| VASP | supercell | pbesol | 420 eV | 120 | one point |  | −949.82582 | 1.597 1.772 2.982 3.188 |
| VASP | supercell | hse06 | 420 eV | 121 | one point | +1 | −1103.66556 | 1.472 1.666 3.598 3.790 |
| VASP | supercell | hse06 | 420 eV | 120 | one point |  | −1096.72863 | 1.482 1.666 3.651 3.856 |
| VASP | supercell | hse06 | 420 eV | 121 | one point |  | −1099.90107 | 1.672 2.968 3.630 3.705; 1.469 1.673 3.296 3.736 |
| VASP | supercell | hse06 | 420 eV | 121 | one point | -1 | −1096.63357 | 1.665 3.060 3.707 3.721 |
